# Excerpts of the magnetic runs: YbVPSe2NO13 (part 2 of 2)

These runs are our DFT code's, and start from VASP's structure. Unless another functional is named they are based on r²SCAN, with a Hubbard U where the polymorph has one.

The nominal charges in YbVPSe2NO13 are Yb +3, V +5, P +5, Se +4, N +5 and O -2.

The order that is called the lowest from here on, polymorph S15
uu in 100/010/002
It lies 0.014 meV a primitive cell above ud in 101/011/002, and is taken because a near-tie goes to the earlier supercell in a fixed list, and to parallel spins.

Heisenberg fit, E = −Σ J s·s′ over pairs of unit spins within 8.2 Å, polymorph S15: 14 orders, rms energy 0.008 meV, rms miss of an order that is left out 0.000 meV
pair   distance (Å)  pairs a cell  J (meV)  error (meV)
Yb–Yb  5.13–5.13     1             -0.001   0.000
Yb–Yb  7.02–7.02     1             -0.002   0.000
Yb–Yb  7.06–7.06     1             0.000    0.000
Yb–Yb  7.08–7.08     1             -0.004   0.000
Yb–Yb  7.72–7.72     1             -0.000   0.000

Our DFT code, HSE06, polymorph S15, the lowest order, run in supercell 100/010/002
Crystal: 38 atoms, lattice volume = 463.025 Å³
Magnetization: 2.0000 μB (158.0000 up, 156.0000 down)
Absolute magnetization: 2.0564 μB (∫|ρ↑−ρ↓|, with the PAW one-centre terms)
E sigma→0 (E₀):  -72312.268215 eV

Our DFT code, HSE06, polymorph S15, a rival (ud in 100/010/002), run in supercell 100/010/002
Crystal: 38 atoms, lattice volume = 463.025 Å³
Magnetization: 0.0000 μB (157.0000 up, 157.0000 down)
Absolute magnetization: 2.0542 μB (∫|ρ↑−ρ↓|, with the PAW one-centre terms)
E sigma→0 (E₀):  -72312.268225 eV

That rival above the lowest order, polymorph S15. It is the closest among the orders that fit one supercell with the lowest, kept their moments before the hybrid and differ from it in the fitted pairs' alignments. The hybrid's difference is rounded to a hundredth of a meV
functional  meV a primitive cell
r²SCAN+U    -0.008
HSE06       -0.000
other orders that lie below that rival in r²SCAN+U and weren't run in HSE06: 6, the nearest within 0.010 meV of the lowest

No Monte Carlo for polymorph S15, as the fit doesn't determine the couplings: the orders' rms energy is under a tenth of a meV
range of the orders' energies, a spin, over k_B (K): 0.159

The lowest order after its own relaxation in r²SCAN+U+D4, polymorph S15. A supercell has its own k-mesh, so this energy doesn't compare with the primitive cell's
state         atoms  volume (Å³ an atom)  space group  E (eV)        gap (eV)  moments (μB)
lowest order  38     12.188               P1           -72426.73792  1.719     Yb +0.98,+0.98



Our DFT code, the run with spin–orbit coupling, polymorph S15. Fully relativistic potentials give this energy a zero of its own.
  R²SCAN+U gives a shell that isn't half full too little orbital moment, in an f shell by several times, so its orbital and total
  moments here are unreliable
Magnetization: |M| = 1.8388 μB,  M = (+1.8388, -0.0005, +0.0018) μB
E sigma→0 (E₀):  -72360.042490 eV
--- Hubbard shell moments (per corrected site; Tr N in electrons; μ in μ_B) ---
  shell 0 (Yb): Tr N=12.9946  μ_S=(+0.8837, -0.0003, +0.0005)  μ_L=(+0.6186, -0.0039, +0.0005)  μ=(+1.5023, -0.0042, +0.0011)
  shell 1 (Yb): Tr N=12.9946  μ_S=(+0.8837, -0.0003, +0.0005)  μ_L=(+0.6186, -0.0039, +0.0005)  μ=(+1.5023, -0.0042, +0.0011)

Our DFT code, high-frequency dielectric tensor by linear response in HSE06, polymorph S15, and the hybrid's share of exact exchange
  3.817    0.060    0.019
  0.060    3.232    0.101
  0.019    0.101    3.300
3 / trace = 3 / 10.349 = 0.29
Our DFT code warned that the k-mesh looks too coarse for this response.

On the structure relaxed in r2SCAN+EpsX+D4, polymorph S15 (38 atoms, P1, 11.942 Å³ an atom). The gaps are between the points of a coarse k-mesh, and so are upper limits
method and order              E (eV)        gap (eV)  net moment (μB)  moments (μB)
r2SCAN+EpsX+D4, lowest order  -72394.2764   4.697     2.0              Yb +0.99,+0.99
HSE06+D4, lowest order        -72318.45858  3.366     2.0              Yb +0.98,+0.98

The lowest order's own cell after that relaxation, and its moments over 0.3 μB, polymorph S15
a =   5.0818   0.0202  -0.0056  (Å; length 5.082)
b =   2.5243   6.5234  -0.0286  (Å; length 6.995)
c =  -1.8226   0.3343  13.7104  (Å; length 13.835)
element  fractional position   moment (μB)
Yb       0.9478 0.1284 0.3762  +0.99
Yb       0.4478 0.1284 0.8762  +0.99

Starting structure, polymorph S16, from a relaxation in r²SCAN+rVV10 that didn't meet its tolerances
atoms  volume (Å³ an atom)
38     13.731

Our DFT code, linear response in r²SCAN+U, polymorph S16, in a first state, with U in = Yb 4.0 eV, cell repeated 2×1×1
Crystal: 76 atoms, lattice volume = 1043.525 Å³
Yb (atom 36 and its equivalents): n₀ = 12.9872, χ₀ = -0.0175 eV⁻¹, χ = -0.0173 eV⁻¹, U = 0.826 eV
Yb (atom 37 and its equivalents): n₀ = 12.9900, χ₀ = -0.0180 eV⁻¹, χ = -0.0178 eV⁻¹, U = 0.743 eV

Mean energy of the shell's filled levels (eV), polymorph S16, and the U at which r²SCAN+U meets HSE06: U in + (HSE06 − at U in) / (at U in + 1 − at U in)
element  measured from                      HSE06   at U in  at U in + 1  U (eV)
Yb       the mean of the filled O p levels  -0.742  -0.804   -1.371       3.89

Our DFT code, linear response in r²SCAN+U, polymorph S16, in the lowest state of the search below, with U in = Yb 3.89 eV, cell repeated 2×1×1
Crystal: 76 atoms, lattice volume = 1043.525 Å³
Yb (atom 36 and its equivalents): n₀ = 12.9879, χ₀ = -0.0183 eV⁻¹, χ = -0.0180 eV⁻¹, U = 0.890 eV
Yb (atom 37 and its equivalents): n₀ = 12.9907, χ₀ = -0.0188 eV⁻¹, χ = -0.0185 eV⁻¹, U = 0.819 eV

Mean energy of the shell's filled levels (eV), polymorph S16, and the U at which r²SCAN+U meets HSE06: U in + (HSE06 − at U in) / (at U in + 1 − at U in)
element  measured from                      HSE06   at U in  at U in + 1  U (eV)
Yb       the mean of the filled O p levels  -0.742  -0.734   -1.316       3.9

U by element, polymorph S16. The U used comes from the state before the last search, as the mean over that element's sites, and the last column is how far it moves when recalculated in that search's lowest state
element  U used (eV)  from              change (eV)
Yb       3.89         matched to HSE06  0.01

Occupation-matrix control in r²SCAN+U, polymorph S16, Yb with 13 electrons: 11 of 11 starts converged (its two orbital bases give 11 distinct high-spin fillings), and the lowest 10 are listed.
  
start                                                                                     above lowest (eV an ion)  gap (eV)  moments (μB)
↑ x3 y3 z3 x(y2-z2) y(z2-x2) z(x2-y2) xyz, ↓ y3 z3 x(y2-z2) y(z2-x2) z(x2-y2) xyz         0.0000                    1.86      Yb +0.98,+0.98
↑ x3 y3 z3 x(y2-z2) y(z2-x2) z(x2-y2) xyz, ↓ x3 y3 x(y2-z2) y(z2-x2) z(x2-y2) xyz         0.0000                    1.86      Yb +0.98,+0.98
↑ z3 xz2 yz2 z(x2-y2) xyz x(x2-3y2) y(3x2-y2), ↓ z3 xz2 yz2 z(x2-y2) xyz y(3x2-y2)        0.0000                    1.86      Yb +0.98,+0.98
↑ z3 xz2 yz2 z(x2-y2) xyz x(x2-3y2) y(3x2-y2), ↓ z3 xz2 yz2 z(x2-y2) xyz x(x2-3y2)        0.0000                    1.86      Yb +0.98,+0.98
↑ z3 xz2 yz2 z(x2-y2) xyz x(x2-3y2) y(3x2-y2), ↓ z3 xz2 z(x2-y2) xyz x(x2-3y2) y(3x2-y2)  0.0000                    1.86      Yb +0.98,+0.98
↑ x3 y3 z3 x(y2-z2) y(z2-x2) z(x2-y2) xyz, ↓ x3 y3 z3 x(y2-z2) y(z2-x2) xyz               0.0000                    1.87      Yb +0.98,+0.98
↑ x3 y3 z3 x(y2-z2) y(z2-x2) z(x2-y2) xyz, ↓ x3 y3 z3 x(y2-z2) z(x2-y2) xyz               0.0000                    1.86      Yb +0.98,+0.98
↑ x3 y3 z3 x(y2-z2) y(z2-x2) z(x2-y2) xyz, ↓ x3 z3 x(y2-z2) y(z2-x2) z(x2-y2) xyz         0.0063                    1.86      Yb +0.98,+0.98
↑ x3 y3 z3 x(y2-z2) y(z2-x2) z(x2-y2) xyz, ↓ x3 y3 z3 y(z2-x2) z(x2-y2) xyz               0.0362                    1.85      Yb +0.98,+1.00
↑ z3 xz2 yz2 z(x2-y2) xyz x(x2-3y2) y(3x2-y2), ↓ z3 yz2 z(x2-y2) xyz x(x2-3y2) y(3x2-y2)  0.0373                    1.85      Yb +0.98,+1.00

The routes to the ground state at that U, polymorph S16. Each is named for its start, which the run is free to leave. The fillings tried have the nominal charge's count of electrons, or one within an electron of it. Where none of them beat the state that the search began with, an element's lowest filling is that state's
route                          E (eV)         gap (eV)  moments (μB)
lowest of all                  -72424.15611   1.865     Yb +0.98,+0.98
each element's lowest filling  -72424.15364   1.858     Yb +0.98,+0.98
Our code's search              -72424.1561    1.865     Yb +0.98,+0.98
U-ramping                      not converged            none

Unlike fillings after relaxation of the cell and atoms in r²SCAN+U+D4, polymorph S16. The spin orders are calculated on filling 1
state      atoms  volume (Å³ an atom)  space group  E (eV)        gap (eV)  moments (μB)
filling 1  38     13.849               P1           -72426.77045  1.914     Yb +0.98,+0.98
filling 2  38     13.84                P1           -72426.77007  1.912     Yb +0.98,+0.98

The primitive cell to which the supercells and wavevectors below refer, and its spins, polymorph S16
a =   4.9870  -0.0048  -0.0143  (Å; length 4.987)
b =  -1.7756  10.3008   0.0111  (Å; length 10.453)
c =  -1.3584  -2.7763  10.2487  (Å; length 10.705)
element  fractional position   moment (μB)
Yb       0.4904 0.1315 0.5069  +0.98
Yb       0.9361 0.6268 0.0524  +0.98

Collinear spin orders in r²SCAN+U, polymorph S16, with the occupation matrices held (which in tests changed such energies by up to about a third): the lowest 14 of 17, each against parallel spins in its own supercell (rows of the matrix on the primitive cell)
supercell    spins  above parallel (meV a primitive cell)  gap (eV)
101/011/002  uudd   -0.014                                 1.93
110/020/001  uddu   -0.013                                 1.93
101/010/002  uudd   -0.013                                 1.93
200/010/001  uddu   -0.012                                 1.93
100/010/001  ud     -0.009                                 1.91
100/010/002  uudd   -0.008                                 1.91
100/020/001  uddu   -0.008                                 1.91
100/011/002  uudd   -0.007                                 1.91
200/010/001  uudd   -0.006                                 1.93
101/011/002  uddu   -0.004                                 1.93
101/010/002  uddu   -0.004                                 1.93
100/010/002  uuud   -0.003                                 1.91
110/020/001  uudd   -0.003                                 1.93
100/011/002  uddu   -0.001                                 1.91

The order that is called the lowest from here on, polymorph S16
uu in 100/010/001
It lies 0.014 meV a primitive cell above uudd in 101/011/002, and is taken because a near-tie goes to the earlier supercell in a fixed list, and to parallel spins.

Heisenberg fit, E = −Σ J s·s′ over pairs of unit spins within 8.73 Å, polymorph S16: 17 orders, rms energy 0.008 meV, rms miss of an order that is left out 0.007 meV
pair   distance (Å)  pairs a cell  J (meV)         error (meV)
Yb–Yb  4.99–4.99     2             -0.002          0.001
Yb–Yb  6.22–6.22     1             not determined
Yb–Yb  6.67–6.67     1             not determined
Yb–Yb  7.16–7.16     1             not determined
Yb–Yb  7.97–7.97     1             not determined
Yb–Yb  8.12–8.13     1             not determined
Yb–Yb  8.44–8.44     1             not determined
Yb–Yb  8.67–8.67     1             not determined
Yb–Yb  8.71–8.71     1             not determined

Our DFT code, HSE06, polymorph S16, the lowest order, run in supercell 100/010/001
Crystal: 38 atoms, lattice volume = 526.271 Å³
Magnetization: 2.0000 μB (158.0000 up, 156.0000 down)
Absolute magnetization: 2.0594 μB (∫|ρ↑−ρ↓|, with the PAW one-centre terms)
E sigma→0 (E₀):  -72313.123142 eV

Our DFT code, HSE06, polymorph S16, a rival (ud in 100/010/001), run in supercell 100/010/001
Crystal: 38 atoms, lattice volume = 526.271 Å³
Magnetization: 0.0000 μB (157.0000 up, 157.0000 down)
Absolute magnetization: 2.0589 μB (∫|ρ↑−ρ↓|, with the PAW one-centre terms)
E sigma→0 (E₀):  -72313.123148 eV

That rival above the lowest order, polymorph S16. It is the closest among the orders that fit one supercell with the lowest, kept their moments before the hybrid and differ from it in the fitted pairs' alignments. The hybrid's difference is rounded to a hundredth of a meV
functional  meV a primitive cell
r²SCAN+U    -0.009
HSE06       -0.010
other orders that lie below that rival in r²SCAN+U and weren't run in HSE06: 4, the nearest within 0.012 meV of the lowest

No Monte Carlo for polymorph S16, as the fit doesn't determine the couplings: the orders' rms energy is under a tenth of a meV
range of the orders' energies, a spin, over k_B (K): 0.162

The lowest order after its own relaxation in r²SCAN+U+D4, polymorph S16
state         atoms  volume (Å³ an atom)  space group  E (eV)        gap (eV)  moments (μB)
lowest order  38     13.849               P1           -72426.77046  1.914     Yb +0.98,+0.98



Our DFT code, the run with spin–orbit coupling, polymorph S16. Fully relativistic potentials give this energy a zero of its own.
  R²SCAN+U gives a shell that isn't half full too little orbital moment, in an f shell by several times, so its orbital and total
  moments here are unreliable
Magnetization: |M| = 0.0030 μB,  M = (-0.0026, +0.0007, -0.0014) μB
E sigma→0 (E₀):  -72360.381913 eV
--- Hubbard shell moments (per corrected site; Tr N in electrons; μ in μ_B) ---
  shell 0 (Yb): Tr N=12.9863  μ_S=(-0.8909, +0.0003, -0.0014)  μ_L=(-0.6408, +0.0052, -0.0184)  μ=(-1.5317, +0.0055, -0.0198)
  shell 1 (Yb): Tr N=12.9867  μ_S=(+0.8891, +0.0003, +0.0003)  μ_L=(+0.6094, +0.0043, +0.0179)  μ=(+1.4984, +0.0046, +0.0183)

Our DFT code, high-frequency dielectric tensor by linear response in HSE06, polymorph S16, and the hybrid's share of exact exchange
  3.454   -0.073   -0.049
 -0.073    3.073   -0.039
 -0.049   -0.039    2.879
3 / trace = 3 / 9.406 = 0.319
Our DFT code warned that the k-mesh looks too coarse for this response.

On the structure relaxed in r2SCAN+EpsX+D4, polymorph S16 (38 atoms, P1, 13.644 Å³ an atom). The gaps are between the points of a coarse k-mesh, and so are upper limits
method and order                E (eV)        gap (eV)  net moment (μB)  moments (μB)
r2SCAN+EpsX+D4, lowest order    -72391.15625  4.998     2.0              Yb +1.00,+1.00
r2SCAN+EpsX+D4, parallel spins  -72391.15624  4.997     0.0              Yb +1.00,-1.00
HSE06+D4, lowest order          -72318.55067  3.388     2.0              Yb +0.99,+0.99
runs in which some moments turned over or changed size, to under a third, and which so ended in another state than they started in: that relaxation; the first row; the second row; the third row
the first row thereby came back to the order in which that relaxation began

The lowest order's own cell after that relaxation, and its moments over 0.3 μB, polymorph S16. Some moments turned over or were lost in that relaxation, so this is no longer the lowest order
a =   4.9718   0.0260  -0.0014  (Å; length 4.972)
b =  -1.7066  10.2642   0.0329  (Å; length 10.405)
c =  -1.3453  -2.7515  10.1428  (Å; length 10.595)
element  fractional position   moment (μB)
Yb       0.4908 0.1303 0.5047  +1.00
Yb       0.9362 0.6273 0.0525  -1.00

Starting structure, polymorph S18, as r²SCAN+rVV10 relaxed it
atoms  volume (Å³ an atom)
19     14.473

Our DFT code, linear response in r²SCAN+U, polymorph S18, in a first state, with U in = Yb 4.0 eV, cell repeated 2×1×1
Crystal: 38 atoms, lattice volume = 549.962 Å³
Yb (atom 18 and its equivalents): n₀ = 12.9934, χ₀ = -0.0205 eV⁻¹, χ = -0.0201 eV⁻¹, U = 1.131 eV

Mean energy of the shell's filled levels (eV), polymorph S18, and the U at which r²SCAN+U meets HSE06: U in + (HSE06 − at U in) / (at U in + 1 − at U in)
element  measured from                      HSE06   at U in  at U in + 1  U (eV)
Yb       the mean of the filled O p levels  -0.523  -0.623   -1.204       3.83

Our DFT code, linear response in r²SCAN+U, polymorph S18, in the lowest state of the search below, with U in = Yb 3.83 eV, cell repeated 2×1×1
Crystal: 38 atoms, lattice volume = 549.962 Å³
Yb (atom 18 and its equivalents): n₀ = 12.9947, χ₀ = -0.0219 eV⁻¹, χ = -0.0213 eV⁻¹, U = 1.290 eV

Mean energy of the shell's filled levels (eV), polymorph S18, and the U at which r²SCAN+U meets HSE06: U in + (HSE06 − at U in) / (at U in + 1 − at U in)
element  measured from                      HSE06   at U in  at U in + 1  U (eV)
Yb       the mean of the filled O p levels  -0.523  -0.518   -1.109       3.84

U by element, polymorph S18. The U used comes from the state before the last search, as the mean over that element's sites, and the last column is how far it moves when recalculated in that search's lowest state
element  U used (eV)  from              change (eV)
Yb       3.83         matched to HSE06  0.01

Occupation-matrix control in r²SCAN+U, polymorph S18, Yb with 13 electrons: 11 of 11 starts converged (its two orbital bases give 11 distinct high-spin fillings), and the lowest 10 are listed.
  
start                                                                                     above lowest (eV an ion)  gap (eV)  moments (μB)
↑ z3 xz2 yz2 z(x2-y2) xyz x(x2-3y2) y(3x2-y2), ↓ z3 xz2 z(x2-y2) xyz x(x2-3y2) y(3x2-y2)  0.0000                    2.25      Yb +0.98
↑ x3 y3 z3 x(y2-z2) y(z2-x2) z(x2-y2) xyz, ↓ x3 y3 z3 x(y2-z2) z(x2-y2) xyz               0.0000                    2.25      Yb +0.98
↑ x3 y3 z3 x(y2-z2) y(z2-x2) z(x2-y2) xyz, ↓ x3 y3 z3 x(y2-z2) y(z2-x2) z(x2-y2)          0.0010                    2.24      Yb +0.98
↑ x3 y3 z3 x(y2-z2) y(z2-x2) z(x2-y2) xyz, ↓ x3 y3 z3 x(y2-z2) y(z2-x2) xyz               0.0542                    2.15      Yb +0.99
↑ x3 y3 z3 x(y2-z2) y(z2-x2) z(x2-y2) xyz, ↓ x3 y3 z3 y(z2-x2) z(x2-y2) xyz               0.0735                    2.15      Yb +0.99
↑ z3 xz2 yz2 z(x2-y2) xyz x(x2-3y2) y(3x2-y2), ↓ z3 yz2 z(x2-y2) xyz x(x2-3y2) y(3x2-y2)  0.0738                    2.14      Yb +0.99
↑ x3 y3 z3 x(y2-z2) y(z2-x2) z(x2-y2) xyz, ↓ x3 y3 x(y2-z2) y(z2-x2) z(x2-y2) xyz         0.2188                    1.88      Yb +0.99
↑ x3 y3 z3 x(y2-z2) y(z2-x2) z(x2-y2) xyz, ↓ y3 z3 x(y2-z2) y(z2-x2) z(x2-y2) xyz         0.2292                    1.90      Yb +0.99
↑ x3 y3 z3 x(y2-z2) y(z2-x2) z(x2-y2) xyz, ↓ x3 z3 x(y2-z2) y(z2-x2) z(x2-y2) xyz         0.2484                    1.88      Yb +0.99
↑ z3 xz2 yz2 z(x2-y2) xyz x(x2-3y2) y(3x2-y2), ↓ z3 xz2 yz2 z(x2-y2) xyz y(3x2-y2)        0.3886                    1.55      Yb +0.99

The routes to the ground state at that U, polymorph S18. Each is named for its start, which the run is free to leave. The fillings tried have the nominal charge's count of electrons, or one within an electron of it. Where none of them beat the state that the search began with, an element's lowest filling is that state's
route                          E (eV)         gap (eV)  moments (μB)
lowest of all                  -36212.11093   2.248     Yb +0.98
each element's lowest filling  -36212.11091   2.248     Yb +0.98
Our code's search              -36212.11089   2.248     Yb +0.98
U-ramping                      not converged            none

Unlike fillings after relaxation of the cell and atoms in r²SCAN+U+D4, polymorph S18. The spin orders are calculated on filling 2
state      atoms  volume (Å³ an atom)  space group  E (eV)        gap (eV)  moments (μB)
filling 1  19     14.709               P1           -36213.3565   2.252     Yb +0.98
filling 2  19     14.709               P1           -36213.35651  2.252     Yb +0.98

The primitive cell to which the supercells and wavevectors below refer, and its spins, polymorph S18
a =   5.4036  -0.0106   0.0097  (Å; length 5.404)
b =   0.2522   6.9478   0.0171  (Å; length 6.952)
c =   1.5986   2.7595   7.4529  (Å; length 8.107)
element  fractional position   moment (μB)
Yb       0.7961 0.9530 0.7444  +0.98

Collinear spin orders in r²SCAN+U, polymorph S18, with the occupation matrices held (which in tests changed such energies by up to about a third): the lowest 14 of 14, each against parallel spins in its own supercell (rows of the matrix on the primitive cell)
supercell    spins  above parallel (meV a primitive cell)  gap (eV)
100/040/001  uuud   0.000                                  2.25
100/010/004  uuud   0.000                                  2.25
100/020/001  ud     0.001                                  2.26
100/011/002  ud     0.001                                  2.24
100/010/002  ud     0.001                                  2.26
201/010/002  uudd   0.002                                  2.24
201/011/002  udud   0.002                                  2.25
200/010/001  ud     0.002                                  2.25
101/010/002  ud     0.002                                  2.25
102/010/004  uudd   0.002                                  2.27
101/011/002  ud     0.002                                  2.26
110/020/001  ud     0.002                                  2.27
210/020/001  uudd   0.002                                  2.26
120/040/001  uudd   0.003                                  2.25

The order that is called the lowest from here on, polymorph S18
uu in 100/010/002

Heisenberg fit, E = −Σ J s·s′ over pairs of unit spins within 8.65 Å, polymorph S18: 14 orders, rms energy 0.002 meV, rms miss of an order that is left out 0.000 meV
pair   distance (Å)  pairs a cell  J (meV)         error (meV)
Yb–Yb  5.40–5.40     1             0.001           0.000
Yb–Yb  6.95–6.95     1             0.000           0.000
Yb–Yb  8.11–8.11     1             0.000           0.000
Yb–Yb  8.64–8.64     1             not determined

Our DFT code, HSE06, polymorph S18, the lowest order, run in supercell 100/010/002
Crystal: 38 atoms, lattice volume = 558.931 Å³
Magnetization: 2.0000 μB (158.0000 up, 156.0000 down)
Absolute magnetization: 2.0611 μB (∫|ρ↑−ρ↓|, with the PAW one-centre terms)
E sigma→0 (E₀):  -72313.613612 eV

Our DFT code, HSE06, polymorph S18, a rival (ud in 100/010/002), run in supercell 100/010/002
Crystal: 38 atoms, lattice volume = 558.931 Å³
Magnetization: 0.0000 μB (157.0000 up, 157.0000 down)
Absolute magnetization: 2.0610 μB (∫|ρ↑−ρ↓|, with the PAW one-centre terms)
E sigma→0 (E₀):  -72313.613611 eV

That rival above the lowest order, polymorph S18. It is the closest among the orders that fit one supercell with the lowest, kept their moments before the hybrid and differ from it in the fitted pairs' alignments. The hybrid's difference is rounded to a hundredth of a meV
functional  meV a primitive cell
r²SCAN+U    0.001
HSE06       0.000
other orders that lie below that rival in r²SCAN+U and weren't run in HSE06: 4, the nearest within 0.000 meV of the lowest

No Monte Carlo for polymorph S18, as the fit doesn't determine the couplings: the orders' rms energy is under a tenth of a meV
range of the orders' energies, a spin, over k_B (K): 0.0304

The lowest order after its own relaxation in r²SCAN+U+D4, polymorph S18. A supercell has its own k-mesh, so this energy doesn't compare with the primitive cell's
state         atoms  volume (Å³ an atom)  space group  E (eV)       gap (eV)  moments (μB)
lowest order  38     14.709               P1           -72426.7121  2.243     Yb +0.98,+0.98



Our DFT code, the run with spin–orbit coupling, polymorph S18. Fully relativistic potentials give this energy a zero of its own.
  R²SCAN+U gives a shell that isn't half full too little orbital moment, in an f shell by several times, so its orbital and total
  moments here are unreliable
Magnetization: |M| = 1.8337 μB,  M = (+1.8337, -0.0002, +0.0003) μB
E sigma→0 (E₀):  -72360.478663 eV
--- Hubbard shell moments (per corrected site; Tr N in electrons; μ in μ_B) ---
  shell 0 (Yb): Tr N=12.9925  μ_S=(+0.8831, -0.0003, +0.0003)  μ_L=(+0.5972, +0.0065, -0.0047)  μ=(+1.4803, +0.0062, -0.0045)
  shell 1 (Yb): Tr N=12.9925  μ_S=(+0.8831, -0.0003, +0.0003)  μ_L=(+0.5972, +0.0065, -0.0047)  μ=(+1.4803, +0.0062, -0.0045)

Our DFT code, high-frequency dielectric tensor by linear response in HSE06, polymorph S18, and the hybrid's share of exact exchange
  2.778   -0.013    0.073
 -0.012    2.934   -0.160
  0.073   -0.160    2.868
3 / trace = 3 / 8.579 = 0.35

On the structure relaxed in r2SCAN+EpsX+D4, polymorph S18 (38 atoms, P1, 14.428 Å³ an atom). The gaps are between the points of a coarse k-mesh, and so are upper limits
method and order              E (eV)        gap (eV)  net moment (μB)  moments (μB)
r2SCAN+EpsX+D4, lowest order  -72387.79613  5.745     2.0              Yb +1.00,+1.00
HSE06+D4, lowest order        -72318.59086  3.771     2.0              Yb +0.99,+0.99

The lowest order's own cell after that relaxation, and its moments over 0.3 μB, polymorph S18
a =   5.3892  -0.0071   0.0030  (Å; length 5.389)
b =   0.2560   6.8786   0.0167  (Å; length 6.883)
c =  -2.4712  -1.4055  14.7844  (Å; length 15.055)
element  fractional position   moment (μB)
Yb       0.1689 0.3204 0.3718  +1.00
Yb       0.6689 0.8204 0.8718  +1.00

Starting structure, polymorph S19, as r²SCAN+rVV10 relaxed it
atoms  volume (Å³ an atom)
19     14.398

Our DFT code, linear response in r²SCAN+U, polymorph S19, in a first state, with U in = Yb 4.0 eV, cell repeated 2×1×1
Crystal: 38 atoms, lattice volume = 547.122 Å³
Yb (atom 18 and its equivalents): n₀ = 12.9897, χ₀ = -0.0169 eV⁻¹, χ = -0.0167 eV⁻¹, U = 0.755 eV

Mean energy of the shell's filled levels (eV), polymorph S19, and the U at which r²SCAN+U meets HSE06: U in + (HSE06 − at U in) / (at U in + 1 − at U in)
element  measured from                      HSE06   at U in  at U in + 1  U (eV)
Yb       the mean of the filled O p levels  -0.376  -0.476   -1.045       3.82

Our DFT code, linear response in r²SCAN+U, polymorph S19, in the lowest state of the search below, with U in = Yb 3.82 eV, cell repeated 2×1×1
Crystal: 38 atoms, lattice volume = 547.122 Å³
Yb (atom 18 and its equivalents): n₀ = 12.9908, χ₀ = -0.0180 eV⁻¹, χ = -0.0177 eV⁻¹, U = 0.856 eV

Mean energy of the shell's filled levels (eV), polymorph S19, and the U at which r²SCAN+U meets HSE06: U in + (HSE06 − at U in) / (at U in + 1 − at U in)
element  measured from                      HSE06   at U in  at U in + 1  U (eV)
Yb       the mean of the filled O p levels  -0.376  -0.375   -0.946       3.82

U by element, polymorph S19. The U used comes from the state before the last search, as the mean over that element's sites, and the last column is how far it moves when recalculated in that search's lowest state
element  U used (eV)  from              change (eV)
Yb       3.82         matched to HSE06  0.0

Occupation-matrix control in r²SCAN+U, polymorph S19, Yb with 13 electrons: 11 of 11 starts converged (its two orbital bases give 11 distinct high-spin fillings), and the lowest 10 are listed.
  
start                                                                                     above lowest (eV an ion)  gap (eV)  moments (μB)
↑ z3 xz2 yz2 z(x2-y2) xyz x(x2-3y2) y(3x2-y2), ↓ z3 xz2 z(x2-y2) xyz x(x2-3y2) y(3x2-y2)  0.0000                    2.26      Yb +0.98
↑ x3 y3 z3 x(y2-z2) y(z2-x2) z(x2-y2) xyz, ↓ x3 y3 z3 x(y2-z2) z(x2-y2) xyz               0.0000                    2.27      Yb +0.98
↑ x3 y3 z3 x(y2-z2) y(z2-x2) z(x2-y2) xyz, ↓ x3 y3 z3 x(y2-z2) y(z2-x2) z(x2-y2)          0.0008                    2.26      Yb +0.98
↑ x3 y3 z3 x(y2-z2) y(z2-x2) z(x2-y2) xyz, ↓ x3 y3 z3 x(y2-z2) y(z2-x2) xyz               0.0465                    2.24      Yb +0.99
↑ z3 xz2 yz2 z(x2-y2) xyz x(x2-3y2) y(3x2-y2), ↓ z3 yz2 z(x2-y2) xyz x(x2-3y2) y(3x2-y2)  0.0564                    2.26      Yb +0.99
↑ x3 y3 z3 x(y2-z2) y(z2-x2) z(x2-y2) xyz, ↓ x3 y3 z3 y(z2-x2) z(x2-y2) xyz               0.0580                    2.26      Yb +0.99
↑ x3 y3 z3 x(y2-z2) y(z2-x2) z(x2-y2) xyz, ↓ x3 y3 x(y2-z2) y(z2-x2) z(x2-y2) xyz         0.2127                    2.10      Yb +0.99
↑ x3 y3 z3 x(y2-z2) y(z2-x2) z(x2-y2) xyz, ↓ y3 z3 x(y2-z2) y(z2-x2) z(x2-y2) xyz         0.2185                    2.12      Yb +0.99
↑ x3 y3 z3 x(y2-z2) y(z2-x2) z(x2-y2) xyz, ↓ x3 z3 x(y2-z2) y(z2-x2) z(x2-y2) xyz         0.2433                    2.10      Yb +0.99
↑ z3 xz2 yz2 z(x2-y2) xyz x(x2-3y2) y(3x2-y2), ↓ z3 xz2 yz2 z(x2-y2) xyz y(3x2-y2)        0.3765                    1.78      Yb +0.99

The routes to the ground state at that U, polymorph S19. Each is named for its start, which the run is free to leave. The fillings tried have the nominal charge's count of electrons, or one within an electron of it. Where none of them beat the state that the search began with, an element's lowest filling is that state's
route                          E (eV)         gap (eV)  moments (μB)
lowest of all                  -36212.13914   2.264     Yb +0.98
each element's lowest filling  -36212.13912   2.265     Yb +0.98
Our code's search              -36212.1391    2.264     Yb +0.98
U-ramping                      not converged            none

Unlike fillings after relaxation of the cell and atoms in r²SCAN+U+D4, polymorph S19. The spin orders are calculated on filling 2
state      atoms  volume (Å³ an atom)  space group  E (eV)        gap (eV)  moments (μB)
filling 1  19     14.598               P1           -36213.38878  2.274     Yb +0.98
filling 2  19     14.598               P1           -36213.38879  2.274     Yb +0.98

The primitive cell to which the supercells and wavevectors below refer, and its spins, polymorph S19
a =   5.4013  -0.0123  -0.0110  (Å; length 5.401)
b =   0.4947   6.8755   0.0214  (Å; length 6.893)
c =   0.8381   2.7731   7.4747  (Å; length 8.016)
element  fractional position   moment (μB)
Yb       0.7945 0.9632 0.7392  +0.98

Collinear spin orders in r²SCAN+U, polymorph S19, with the occupation matrices held (which in tests changed such energies by up to about a third): the lowest 14 of 16, each against parallel spins in its own supercell (rows of the matrix on the primitive cell)
supercell    spins  above parallel (meV a primitive cell)  gap (eV)
100/011/002  ud     -0.001                                 2.25
100/013/004  uuud   -0.001                                 2.25
100/010/002  ud     -0.001                                 2.27
100/020/001  ud     -0.001                                 2.23
100/010/004  uuud   -0.000                                 2.27
210/020/001  uudd   0.000                                  2.23
201/010/002  uudd   0.000                                  2.27
101/011/002  ud     0.001                                  2.25
102/012/004  uudd   0.001                                  2.25
201/011/002  udud   0.001                                  2.25
120/040/001  uudd   0.001                                  2.23
110/020/001  ud     0.001                                  2.25
200/010/001  ud     0.001                                  2.23
101/010/002  ud     0.001                                  2.24

The order that is called the lowest from here on, polymorph S19
uu in 100/010/002
It lies 0.001 meV a primitive cell above ud in 100/011/002, and is taken because a near-tie goes to the earlier supercell in a fixed list, and to parallel spins.

Heisenberg fit, E = −Σ J s·s′ over pairs of unit spins within 8.64 Å, polymorph S19: 16 orders, rms energy 0.001 meV, rms miss of an order that is left out 0.001 meV
pair   distance (Å)  pairs a cell  J (meV)         error (meV)
Yb–Yb  5.40–5.40     1             0.001           0.000
Yb–Yb  6.89–6.89     1             not determined
Yb–Yb  8.02–8.02     1             not determined
Yb–Yb  8.46–8.46     1             not determined
Yb–Yb  8.51–8.51     1             not determined

Our DFT code, HSE06, polymorph S19, the lowest order, run in supercell 100/010/002
Crystal: 38 atoms, lattice volume = 554.715 Å³
Magnetization: 2.0000 μB (158.0000 up, 156.0000 down)
Absolute magnetization: 2.0595 μB (∫|ρ↑−ρ↓|, with the PAW one-centre terms)
E sigma→0 (E₀):  -72313.593475 eV

Our DFT code, HSE06, polymorph S19, a rival (ud in 100/010/002), run in supercell 100/010/002
Crystal: 38 atoms, lattice volume = 554.715 Å³
Magnetization: 0.0000 μB (157.0000 up, 157.0000 down)
Absolute magnetization: 2.0595 μB (∫|ρ↑−ρ↓|, with the PAW one-centre terms)
E sigma→0 (E₀):  -72313.593474 eV

That rival above the lowest order, polymorph S19. It is the closest among the orders that fit one supercell with the lowest, kept their moments before the hybrid and differ from it in the fitted pairs' alignments. The hybrid's difference is rounded to a hundredth of a meV
functional  meV a primitive cell
r²SCAN+U    -0.001
HSE06       0.000
other orders that lie below that rival in r²SCAN+U and weren't run in HSE06: 2, the nearest within 0.001 meV of the lowest

No Monte Carlo for polymorph S19, as the fit doesn't determine the couplings: the orders' rms energy is under a tenth of a meV
range of the orders' energies, a spin, over k_B (K): 0.0308

The lowest order after its own relaxation in r²SCAN+U+D4, polymorph S19. A supercell has its own k-mesh, so this energy doesn't compare with the primitive cell's
state         atoms  volume (Å³ an atom)  space group  E (eV)        gap (eV)  moments (μB)
lowest order  38     14.598               P1           -72426.77466  2.256     Yb +0.98,+0.98



Our DFT code, the run with spin–orbit coupling, polymorph S19. Fully relativistic potentials give this energy a zero of its own.
  R²SCAN+U gives a shell that isn't half full too little orbital moment, in an f shell by several times, so its orbital and total
  moments here are unreliable
Magnetization: |M| = 0.0619 μB,  M = (+0.0446, +0.0422, +0.0072) μB
E sigma→0 (E₀):  -72359.965107 eV
--- Hubbard shell moments (per corrected site; Tr N in electrons; μ in μ_B) ---
  shell 0 (Yb): Tr N=12.9944  μ_S=(+0.0285, +0.0152, +0.0014)  μ_L=(+0.0280, +0.0345, -0.0234)  μ=(+0.0566, +0.0497, -0.0221)
  shell 1 (Yb): Tr N=12.9944  μ_S=(+0.0285, +0.0152, +0.0014)  μ_L=(+0.0280, +0.0345, -0.0234)  μ=(+0.0566, +0.0497, -0.0221)

Our DFT code, high-frequency dielectric tensor by linear response in HSE06, polymorph S19, and the hybrid's share of exact exchange
  2.753    0.011    0.032
  0.010    3.085   -0.184
  0.032   -0.184    2.874
3 / trace = 3 / 8.712 = 0.344
Our DFT code warned that the k-mesh looks too coarse for this response.

On the structure relaxed in r2SCAN+EpsX+D4, polymorph S19 (38 atoms, P1, 14.389 Å³ an atom). The gaps are between the points of a coarse k-mesh, and so are upper limits
method and order              E (eV)        gap (eV)  net moment (μB)  moments (μB)
r2SCAN+EpsX+D4, lowest order  -72388.44945  5.699     2.0              Yb +1.00,+1.00
HSE06+D4, lowest order        -72318.62521  3.756     2.0              Yb +0.99,+0.99

The lowest order's own cell after that relaxation, and its moments over 0.3 μB, polymorph S19
a =   5.3875  -0.0046   0.0083  (Å; length 5.387)
b =   0.5032   6.8498   0.0068  (Å; length 6.868)
c =   1.2295  -1.3576  14.8160  (Å; length 14.929)
element  fractional position   moment (μB)
Yb       0.7950 0.3320 0.3702  +1.00
Yb       0.7950 0.8320 0.8702  +1.00

Starting structure, polymorph S8, from a relaxation in r²SCAN+rVV10 that didn't meet its tolerances
atoms  volume (Å³ an atom)
38     13.742

Our DFT code, linear response in r²SCAN+U, polymorph S8, in a first state, with U in = Yb 4.0 eV, cell repeated 2×1×1
Crystal: 76 atoms, lattice volume = 1044.383 Å³
Yb (atom 36 and its equivalents): n₀ = 12.9836, χ₀ = -0.0141 eV⁻¹, χ = -0.0140 eV⁻¹, U = 0.614 eV
Yb (atom 37 and its equivalents): n₀ = 12.9896, χ₀ = -0.0173 eV⁻¹, χ = -0.0171 eV⁻¹, U = 0.609 eV

Mean energy of the shell's filled levels (eV), polymorph S8, and the U at which r²SCAN+U meets HSE06: U in + (HSE06 − at U in) / (at U in + 1 − at U in)
element  measured from                      HSE06   at U in  at U in + 1  U (eV)
Yb       the mean of the filled O p levels  -0.677  -0.741   -1.314       3.89

Our DFT code, linear response in r²SCAN+U, polymorph S8, in the lowest state of the search below, with U in = Yb 3.89 eV, cell repeated 2×1×1
Crystal: 76 atoms, lattice volume = 1044.383 Å³
Yb (atom 36 and its equivalents): n₀ = 12.9859, χ₀ = -0.0155 eV⁻¹, χ = -0.0153 eV⁻¹, U = 0.673 eV
Yb (atom 37 and its equivalents): n₀ = 12.9903, χ₀ = -0.0179 eV⁻¹, χ = -0.0177 eV⁻¹, U = 0.699 eV

Mean energy of the shell's filled levels (eV), polymorph S8, and the U at which r²SCAN+U meets HSE06: U in + (HSE06 − at U in) / (at U in + 1 − at U in)
element  measured from                      HSE06   at U in  at U in + 1  U (eV)
Yb       the mean of the filled O p levels  -0.673  -0.673   -1.254       3.89

U by element, polymorph S8. The U used comes from the state before the last search, as the mean over that element's sites, and the last column is how far it moves when recalculated in that search's lowest state
element  U used (eV)  from              change (eV)
Yb       3.89         matched to HSE06  0.0

Occupation-matrix control in r²SCAN+U, polymorph S8, Yb with 13 electrons: 11 of 11 starts converged (its two orbital bases give 11 distinct high-spin fillings), and the lowest 10 are listed.
  
start                                                                                     above lowest (eV an ion)  gap (eV)  moments (μB)
↑ z3 xz2 yz2 z(x2-y2) xyz x(x2-3y2) y(3x2-y2), ↓ z3 xz2 yz2 z(x2-y2) xyz y(3x2-y2)        0.0000                    1.94      Yb +0.99,-0.98
↑ x3 y3 z3 x(y2-z2) y(z2-x2) z(x2-y2) xyz, ↓ x3 y3 z3 x(y2-z2) y(z2-x2) xyz               0.0000                    1.94      Yb -0.99,-0.98
↑ x3 y3 z3 x(y2-z2) y(z2-x2) z(x2-y2) xyz, ↓ x3 y3 z3 x(y2-z2) z(x2-y2) xyz               0.0000                    1.94      Yb +0.99,+0.98
↑ x3 y3 z3 x(y2-z2) y(z2-x2) z(x2-y2) xyz, ↓ x3 y3 z3 y(z2-x2) z(x2-y2) xyz               0.0011                    1.94      Yb -0.99,-0.98
↑ x3 y3 z3 x(y2-z2) y(z2-x2) z(x2-y2) xyz, ↓ x3 y3 x(y2-z2) y(z2-x2) z(x2-y2) xyz         0.0049                    1.94      Yb -0.99,+0.98
↑ x3 y3 z3 x(y2-z2) y(z2-x2) z(x2-y2) xyz, ↓ y3 z3 x(y2-z2) y(z2-x2) z(x2-y2) xyz         0.0089                    1.92      Yb -0.99,+0.98
↑ z3 xz2 yz2 z(x2-y2) xyz x(x2-3y2) y(3x2-y2), ↓ z3 xz2 z(x2-y2) xyz x(x2-3y2) y(3x2-y2)  0.0258                    1.96      Yb +0.98,-0.98
↑ z3 xz2 yz2 z(x2-y2) xyz x(x2-3y2) y(3x2-y2), ↓ z3 yz2 z(x2-y2) xyz x(x2-3y2) y(3x2-y2)  0.0600                    1.89      Yb +0.99,+1.00
↑ x3 y3 z3 x(y2-z2) y(z2-x2) z(x2-y2) xyz, ↓ x3 y3 z3 x(y2-z2) y(z2-x2) z(x2-y2)          0.0852                    2.00      Yb -0.98,-0.98
↑ x3 y3 z3 x(y2-z2) y(z2-x2) z(x2-y2) xyz, ↓ x3 z3 x(y2-z2) y(z2-x2) z(x2-y2) xyz         0.1380                    1.73      Yb +0.99,+0.98

The routes to the ground state at that U, polymorph S8. Each is named for its start, which the run is free to leave. The fillings tried have the nominal charge's count of electrons, or one within an electron of it. Where none of them beat the state that the search began with, an element's lowest filling is that state's
route                          E (eV)         gap (eV)  moments (μB)
lowest of all                  -72424.18341   1.942     Yb +0.99,-0.98
each element's lowest filling  -72424.17735   1.948     Yb -0.98,-0.98
Our code's search              -72424.17356   1.939     Yb +0.99,-0.98
U-ramping                      not converged            none

Unlike fillings after relaxation of the cell and atoms in r²SCAN+U+D4, polymorph S8. The spin orders are calculated on filling 1
state      atoms  volume (Å³ an atom)  space group  E (eV)        gap (eV)  moments (μB)
filling 1  38     13.906               P1           -72426.81074  1.99      Yb +0.99,+0.98
filling 2  38     13.917               P1           -72426.80509  1.985     Yb +0.99,+0.98

The primitive cell to which the supercells and wavevectors below refer, and its spins, polymorph S8
a =   4.9699  -0.0132   0.0026  (Å; length 4.970)
b =  -1.6928  10.2076   0.0454  (Å; length 10.347)
c =  -0.0899  -3.0458  10.4068  (Å; length 10.844)
element  fractional position   moment (μB)
Yb       0.5457 0.1393 0.5043  +0.98
Yb       0.9591 0.6264 0.0550  +0.98

Collinear spin orders in r²SCAN+U, polymorph S8, with the occupation matrices held (which in tests changed such energies by up to about a third): the lowest 14 of 17, each against parallel spins in its own supercell (rows of the matrix on the primitive cell)
supercell    spins  above parallel (meV a primitive cell)  gap (eV)
100/010/001  ud     -0.003                                 1.98
100/010/002  uuud   -0.003                                 1.99
100/010/002  uudd   -0.002                                 1.99
100/020/001  uddu   -0.002                                 1.99
100/011/002  uudd   -0.002                                 1.99
100/011/002  uddu   -0.000                                 1.99
100/010/002  uddu   0.000                                  1.99
100/020/001  uudd   0.000                                  1.99
110/020/001  uddu   0.012                                  2.00
200/010/001  uddu   0.012                                  2.00
101/010/002  uudd   0.013                                  2.00
101/011/002  uudd   0.014                                  2.00
200/010/001  uudd   0.015                                  2.00
110/020/001  uudd   0.015                                  2.00

The order that is called the lowest from here on, polymorph S8
uu in 100/010/001
It lies 0.003 meV a primitive cell above ud in 100/010/001, and is taken because a near-tie goes to the earlier supercell in a fixed list, and to parallel spins.

Heisenberg fit, E = −Σ J s·s′ over pairs of unit spins within 8.7 Å, polymorph S8: 17 orders, rms energy 0.010 meV, rms miss of an order that is left out 0.002 meV
pair   distance (Å)  pairs a cell  J (meV)         error (meV)
Yb–Yb  4.97–4.97     2             0.004           0.000
Yb–Yb  6.40–6.40     1             -0.000          0.000
Yb–Yb  6.73–6.73     1             not determined
Yb–Yb  6.77–6.77     1             not determined
Yb–Yb  7.64–7.64     1             not determined
Yb–Yb  7.96–7.96     1             not determined
Yb–Yb  8.70–8.70     1             not determined

Our DFT code, HSE06, polymorph S8, the lowest order, run in supercell 100/010/001
Crystal: 38 atoms, lattice volume = 528.419 Å³
Magnetization: 2.0000 μB (158.0000 up, 156.0000 down)
Absolute magnetization: 2.0582 μB (∫|ρ↑−ρ↓|, with the PAW one-centre terms)
E sigma→0 (E₀):  -72313.190957 eV

Our DFT code, HSE06, polymorph S8, a rival (ud in 100/010/001), run in supercell 100/010/001
Crystal: 38 atoms, lattice volume = 528.419 Å³
Magnetization: 0.0000 μB (157.0000 up, 157.0000 down)
Absolute magnetization: 2.0580 μB (∫|ρ↑−ρ↓|, with the PAW one-centre terms)
E sigma→0 (E₀):  -72313.190959 eV

That rival above the lowest order, polymorph S8. It is the closest among the orders that fit one supercell with the lowest, kept their moments before the hybrid and differ from it in the fitted pairs' alignments. The hybrid's difference is rounded to a hundredth of a meV
functional  meV a primitive cell
r²SCAN+U    -0.003
HSE06       -0.000

No Monte Carlo for polymorph S8, as the fit doesn't determine the couplings: the orders' rms energy is under a tenth of a meV
range of the orders' energies, a spin, over k_B (K): 0.104

The lowest order after its own relaxation in r²SCAN+U+D4, polymorph S8
state         atoms  volume (Å³ an atom)  space group  E (eV)        gap (eV)  moments (μB)
lowest order  38     13.906               P1           -72426.81074  1.99      Yb +0.99,+0.98



Our DFT code, the run with spin–orbit coupling, polymorph S8. Fully relativistic potentials give this energy a zero of its own.
  R²SCAN+U gives a shell that isn't half full too little orbital moment, in an f shell by several times, so its orbital and total
  moments here are unreliable
Magnetization: |M| = 1.8380 μB,  M = (+1.8380, +0.0012, +0.0000) μB
E sigma→0 (E₀):  -72360.440194 eV
--- Hubbard shell moments (per corrected site; Tr N in electrons; μ in μ_B) ---
  shell 0 (Yb): Tr N=12.9852  μ_S=(+0.8931, -0.0001, -0.0004)  μ_L=(+0.6472, +0.0001, -0.0069)  μ=(+1.5403, -0.0000, -0.0073)
  shell 1 (Yb): Tr N=12.9891  μ_S=(+0.8885, +0.0007, +0.0003)  μ_L=(+0.6156, +0.0100, +0.0165)  μ=(+1.5041, +0.0108, +0.0168)

Our DFT code, high-frequency dielectric tensor by linear response in HSE06, polymorph S8, and the hybrid's share of exact exchange
  3.443   -0.015   -0.006
 -0.015    3.040   -0.047
 -0.006   -0.047    2.892
3 / trace = 3 / 9.375 = 0.32
Our DFT code warned that the k-mesh looks too coarse for this response.

On the structure relaxed in r2SCAN+EpsX+D4, polymorph S8 (38 atoms, P1, 13.715 Å³ an atom). The gaps are between the points of a coarse k-mesh, and so are upper limits
method and order              E (eV)        gap (eV)  net moment (μB)  moments (μB)
r2SCAN+EpsX+D4, lowest order  -72391.07133  5.009     2.0              Yb +1.00,+1.00
HSE06+D4, lowest order        -72318.60624  3.415     2.0              Yb +0.99,+0.99

The lowest order's own cell after that relaxation, and its moments over 0.3 μB, polymorph S8
a =   4.9421   0.0036  -0.0349  (Å; length 4.942)
b =  -1.6491  10.2004   0.0565  (Å; length 10.333)
c =  -0.1781  -3.0469  10.3253  (Å; length 10.767)
element  fractional position   moment (μB)
Yb       0.5397 0.1385 0.5017  +1.00
Yb       0.9561 0.6263 0.0563  +1.00
